# Tests for magnetic moments: Y2Si3Se3F30

The nominal charges in Y2Si3Se3F30 are Y +3, Si +4, Se +4 and F -1.

Our DFT code, spin-polarised r²SCAN, polymorph F1 (state F1-SQS), seeded moments: parallel (some lines and columns)
Crystal: 38 atoms, lattice volume = 534.392 Å³
Starting moments: Σ|m| = 38 μB on 38 of 38 sites
SCF iter   1: F=-50376.975312 eV  dr2=2.92e1  M=0.000 μB ∫|m|=4.718 μB
SCF iter   2: F=-50384.988148 eV  dr2=1.27e1  M=0.000 μB ∫|m|=3.424 μB
SCF iter  10: F=-50389.947399 eV  dr2=3.13e-5  M=0.000 μB ∫|m|=0.064 μB
SCF iter  18: F=-50389.947578 eV  dr2=6.32e-11  M=0.000 μB ∫|m|=0.000 μB
SCF converged after 18 iterations
Magnetization: 0.0000 μB (146.0000 up, 146.0000 down)
Absolute magnetization: 0.0000 μB (∫|ρ↑−ρ↓|, with the PAW one-centre terms)
E sigma→0 (E₀):  -50389.947578 eV

Our DFT code, spin-polarised r²SCAN, polymorph F1 (state F1-SQS), seeded moments: opposed 1 (some lines and columns)
Crystal: 38 atoms, lattice volume = 534.392 Å³
Starting moments: Σ|m| = 38 μB on 38 of 38 sites
SCF iter   1: F=-50375.587826 eV  dr2=2.96e1  M=0.000 μB ∫|m|=6.003 μB
SCF iter   2: F=-50384.501145 eV  dr2=1.25e1  M=0.000 μB ∫|m|=4.648 μB
SCF iter  10: F=-50389.947333 eV  dr2=6.14e-5  M=0.000 μB ∫|m|=0.067 μB
SCF iter  18: F=-50389.947578 eV  dr2=6.21e-11  M=0.000 μB ∫|m|=0.000 μB
SCF converged after 18 iterations
Magnetization: 0.0000 μB (146.0000 up, 146.0000 down)
Absolute magnetization: 0.0000 μB (∫|ρ↑−ρ↓|, with the PAW one-centre terms)
E sigma→0 (E₀):  -50389.947578 eV

Our DFT code, spin-polarised r²SCAN, polymorph F1 (state F1-SQS), seeded moments: opposed 2 (some lines and columns)
Crystal: 38 atoms, lattice volume = 534.392 Å³
Starting moments: Σ|m| = 38 μB on 38 of 38 sites
SCF iter   1: F=-50375.608508 eV  dr2=2.96e1  M=0.000 μB ∫|m|=5.996 μB
SCF iter   2: F=-50384.511061 eV  dr2=1.26e1  M=0.000 μB ∫|m|=4.627 μB
SCF iter  10: F=-50389.947319 eV  dr2=5.91e-5  M=0.000 μB ∫|m|=0.068 μB
SCF iter  18: F=-50389.947578 eV  dr2=5.50e-11  M=0.000 μB ∫|m|=0.000 μB
SCF converged after 18 iterations
Magnetization: 0.0000 μB (146.0000 up, 146.0000 down)
Absolute magnetization: 0.0000 μB (∫|ρ↑−ρ↓|, with the PAW one-centre terms)
E sigma→0 (E₀):  -50389.947578 eV

Our DFT code, spin-polarised r²SCAN, polymorph S838, seeded moments: parallel (some lines and columns)
Crystal: 38 atoms, lattice volume = 548.672 Å³
Starting moments: Σ|m| = 38 μB on 38 of 38 sites
SCF iter   1: F=-50381.169352 eV  dr2=2.13e1  M=0.000 μB ∫|m|=4.745 μB
SCF iter   2: F=-50386.051942 eV  dr2=9.51e0  M=0.000 μB ∫|m|=3.499 μB
SCF iter  10: F=-50389.132173 eV  dr2=1.13e-5  M=0.000 μB ∫|m|=0.029 μB
SCF iter  18: F=-50389.132218 eV  dr2=9.58e-12  M=0.000 μB ∫|m|=0.000 μB
SCF converged after 18 iterations
Magnetization: 0.0000 μB (146.0000 up, 146.0000 down)
Absolute magnetization: 0.0000 μB (∫|ρ↑−ρ↓|, with the PAW one-centre terms)
E sigma→0 (E₀):  -50389.132218 eV

Our DFT code, spin-polarised r²SCAN, polymorph S838, seeded moments: opposed 1 (some lines and columns)
Crystal: 38 atoms, lattice volume = 548.672 Å³
Starting moments: Σ|m| = 38 μB on 38 of 38 sites
SCF iter   1: F=-50379.949095 eV  dr2=2.14e1  M=0.000 μB ∫|m|=6.514 μB
SCF iter   2: F=-50385.426697 eV  dr2=9.49e0  M=0.000 μB ∫|m|=5.093 μB
SCF iter  10: F=-50389.132126 eV  dr2=3.32e-5  M=0.000 μB ∫|m|=0.036 μB
SCF iter  18: F=-50389.132218 eV  dr2=1.43e-11  M=0.000 μB ∫|m|=0.000 μB
SCF converged after 18 iterations
Magnetization: 0.0000 μB (146.0000 up, 146.0000 down)
Absolute magnetization: 0.0000 μB (∫|ρ↑−ρ↓|, with the PAW one-centre terms)
E sigma→0 (E₀):  -50389.132218 eV

Our DFT code, spin-polarised r²SCAN, polymorph S838, seeded moments: opposed 2 (some lines and columns)
Crystal: 38 atoms, lattice volume = 548.672 Å³
Starting moments: Σ|m| = 38 μB on 38 of 38 sites
SCF iter   1: F=-50380.327765 eV  dr2=2.13e1  M=0.000 μB ∫|m|=5.631 μB
SCF iter   2: F=-50385.617128 eV  dr2=9.48e0  M=0.000 μB ∫|m|=4.396 μB
SCF iter  10: F=-50389.132107 eV  dr2=4.18e-5  M=0.000 μB ∫|m|=0.040 μB
SCF iter  18: F=-50389.132218 eV  dr2=2.08e-11  M=0.000 μB ∫|m|=0.000 μB
SCF converged after 18 iterations
Magnetization: 0.0000 μB (146.0000 up, 146.0000 down)
Absolute magnetization: 0.0000 μB (∫|ρ↑−ρ↓|, with the PAW one-centre terms)
E sigma→0 (E₀):  -50389.132218 eV

Our DFT code, spin-polarised r²SCAN, polymorph F3 (state F3-1), seeded moments: parallel (some lines and columns)
Crystal: 38 atoms, lattice volume = 539.331 Å³
Starting moments: Σ|m| = 38 μB on 38 of 38 sites
SCF iter   1: F=-50377.174912 eV  dr2=2.91e1  M=0.000 μB ∫|m|=4.725 μB
SCF iter   2: F=-50384.962967 eV  dr2=1.27e1  M=0.000 μB ∫|m|=3.429 μB
SCF iter  10: F=-50389.881699 eV  dr2=3.29e-5  M=0.000 μB ∫|m|=0.064 μB
SCF iter  18: F=-50389.881879 eV  dr2=1.27e-10  M=0.000 μB ∫|m|=0.000 μB
SCF converged after 18 iterations
Magnetization: 0.0000 μB (146.0000 up, 146.0000 down)
Absolute magnetization: 0.0000 μB (∫|ρ↑−ρ↓|, with the PAW one-centre terms)
E sigma→0 (E₀):  -50389.881879 eV

Our DFT code, spin-polarised r²SCAN, polymorph F3 (state F3-1), seeded moments: opposed 1 (some lines and columns)
Crystal: 38 atoms, lattice volume = 539.331 Å³
Starting moments: Σ|m| = 38 μB on 38 of 38 sites
SCF iter   1: F=-50375.758241 eV  dr2=2.94e1  M=0.000 μB ∫|m|=6.112 μB
SCF iter   2: F=-50384.434753 eV  dr2=1.27e1  M=0.000 μB ∫|m|=4.722 μB
SCF iter  10: F=-50389.881684 eV  dr2=5.79e-5  M=0.000 μB ∫|m|=0.058 μB
SCF iter  19: F=-50389.881879 eV  dr2=2.75e-11  M=0.000 μB ∫|m|=0.000 μB
SCF converged after 19 iterations
Magnetization: 0.0000 μB (146.0000 up, 146.0000 down)
Absolute magnetization: 0.0000 μB (∫|ρ↑−ρ↓|, with the PAW one-centre terms)
E sigma→0 (E₀):  -50389.881879 eV

Our DFT code, spin-polarised r²SCAN, polymorph F3 (state F3-1), seeded moments: opposed 2 (some lines and columns)
Crystal: 38 atoms, lattice volume = 539.331 Å³
Starting moments: Σ|m| = 38 μB on 38 of 38 sites
SCF iter   1: F=-50375.927929 eV  dr2=2.93e1  M=0.000 μB ∫|m|=5.965 μB
SCF iter   2: F=-50384.486405 eV  dr2=1.27e1  M=0.000 μB ∫|m|=4.615 μB
SCF iter  10: F=-50389.881656 eV  dr2=6.07e-5  M=0.000 μB ∫|m|=0.062 μB
SCF iter  18: F=-50389.881879 eV  dr2=1.11e-10  M=0.000 μB ∫|m|=0.000 μB
SCF converged after 18 iterations
Magnetization: 0.0000 μB (146.0000 up, 146.0000 down)
Absolute magnetization: 0.0000 μB (∫|ρ↑−ρ↓|, with the PAW one-centre terms)
E sigma→0 (E₀):  -50389.881879 eV

Our DFT code, spin-polarised r²SCAN, polymorph S1001, seeded moments: parallel (some lines and columns)
Crystal: 38 atoms, lattice volume = 581.257 Å³
Starting moments: Σ|m| = 38 μB on 38 of 38 sites
SCF iter   1: F=-50381.247047 eV  dr2=2.11e1  M=0.000 μB ∫|m|=4.740 μB
SCF iter   2: F=-50386.303411 eV  dr2=8.90e0  M=0.000 μB ∫|m|=3.497 μB
SCF iter  10: F=-50389.078139 eV  dr2=1.00e-5  M=0.000 μB ∫|m|=0.026 μB
SCF iter  18: F=-50389.078179 eV  dr2=7.24e-12  M=0.000 μB ∫|m|=0.000 μB
SCF converged after 18 iterations
Magnetization: 0.0000 μB (146.0000 up, 146.0000 down)
Absolute magnetization: 0.0000 μB (∫|ρ↑−ρ↓|, with the PAW one-centre terms)
E sigma→0 (E₀):  -50389.078179 eV

Our DFT code, spin-polarised r²SCAN, polymorph S1001, seeded moments: opposed 1 (some lines and columns)
Crystal: 38 atoms, lattice volume = 581.257 Å³
Starting moments: Σ|m| = 38 μB on 38 of 38 sites
SCF iter   1: F=-50380.164965 eV  dr2=2.11e1  M=0.000 μB ∫|m|=6.208 μB
SCF iter   2: F=-50385.747204 eV  dr2=8.86e0  M=0.000 μB ∫|m|=4.855 μB
SCF iter  10: F=-50389.078076 eV  dr2=3.15e-5  M=0.000 μB ∫|m|=0.039 μB
SCF iter  18: F=-50389.078179 eV  dr2=1.89e-11  M=0.000 μB ∫|m|=0.000 μB
SCF converged after 18 iterations
Magnetization: 0.0000 μB (146.0000 up, 146.0000 down)
Absolute magnetization: 0.0000 μB (∫|ρ↑−ρ↓|, with the PAW one-centre terms)
E sigma→0 (E₀):  -50389.078179 eV

Our DFT code, spin-polarised r²SCAN, polymorph S1001, seeded moments: opposed 2 (some lines and columns)
Crystal: 38 atoms, lattice volume = 581.257 Å³
Starting moments: Σ|m| = 38 μB on 38 of 38 sites
SCF iter   1: F=-50380.311628 eV  dr2=2.11e1  M=0.000 μB ∫|m|=5.740 μB
SCF iter   2: F=-50385.834446 eV  dr2=8.86e0  M=0.000 μB ∫|m|=4.494 μB
SCF iter  10: F=-50389.078056 eV  dr2=2.52e-5  M=0.000 μB ∫|m|=0.044 μB
SCF iter  19: F=-50389.078179 eV  dr2=9.99e-12  M=0.000 μB ∫|m|=0.000 μB
SCF converged after 19 iterations
Magnetization: 0.0000 μB (146.0000 up, 146.0000 down)
Absolute magnetization: 0.0000 μB (∫|ρ↑−ρ↓|, with the PAW one-centre terms)
E sigma→0 (E₀):  -50389.078179 eV

Our DFT code, spin-polarised r²SCAN, polymorph S101, seeded moments: parallel (some lines and columns)
Crystal: 38 atoms, lattice volume = 569.870 Å³
Starting moments: Σ|m| = 38 μB on 38 of 38 sites
SCF iter   1: F=-50373.524023 eV  dr2=3.49e1  M=0.000 μB ∫|m|=4.760 μB
SCF iter   2: F=-50383.917623 eV  dr2=1.46e1  M=0.000 μB ∫|m|=3.459 μB
SCF iter  10: F=-50389.875330 eV  dr2=3.75e-5  M=0.000 μB ∫|m|=0.064 μB
SCF iter  18: F=-50389.875513 eV  dr2=1.94e-10  M=0.000 μB ∫|m|=0.000 μB
SCF converged after 18 iterations
Magnetization: 0.0000 μB (146.0000 up, 146.0000 down)
Absolute magnetization: 0.0000 μB (∫|ρ↑−ρ↓|, with the PAW one-centre terms)
E sigma→0 (E₀):  -50389.875513 eV

Our DFT code, spin-polarised r²SCAN, polymorph S101, seeded moments: opposed 1 (some lines and columns)
Crystal: 38 atoms, lattice volume = 569.870 Å³
Starting moments: Σ|m| = 38 μB on 38 of 38 sites
SCF iter   1: F=-50372.049109 eV  dr2=3.54e1  M=0.000 μB ∫|m|=6.132 μB
SCF iter   2: F=-50383.419508 eV  dr2=1.44e1  M=0.000 μB ∫|m|=4.716 μB
SCF iter  10: F=-50389.875210 eV  dr2=7.15e-5  M=0.000 μB ∫|m|=0.074 μB
SCF iter  19: F=-50389.875513 eV  dr2=2.83e-11  M=0.000 μB ∫|m|=0.000 μB
SCF converged after 19 iterations
Magnetization: 0.0000 μB (146.0000 up, 146.0000 down)
Absolute magnetization: 0.0000 μB (∫|ρ↑−ρ↓|, with the PAW one-centre terms)
E sigma→0 (E₀):  -50389.875513 eV

Our DFT code, spin-polarised r²SCAN, polymorph S101, seeded moments: opposed 2 (some lines and columns)
Crystal: 38 atoms, lattice volume = 569.870 Å³
Starting moments: Σ|m| = 38 μB on 38 of 38 sites
SCF iter   1: F=-50372.096880 eV  dr2=3.54e1  M=0.000 μB ∫|m|=6.007 μB
SCF iter   2: F=-50383.468549 eV  dr2=1.44e1  M=0.000 μB ∫|m|=4.615 μB
SCF iter  10: F=-50389.875289 eV  dr2=7.05e-5  M=0.000 μB ∫|m|=0.061 μB
SCF iter  19: F=-50389.875513 eV  dr2=2.75e-11  M=0.000 μB ∫|m|=0.000 μB
SCF converged after 19 iterations
Magnetization: 0.0000 μB (146.0000 up, 146.0000 down)
Absolute magnetization: 0.0000 μB (∫|ρ↑−ρ↓|, with the PAW one-centre terms)
E sigma→0 (E₀):  -50389.875513 eV

Our DFT code, spin-polarised r²SCAN, polymorph S1063, seeded moments: parallel (some lines and columns)
Crystal: 38 atoms, lattice volume = 563.287 Å³
Starting moments: Σ|m| = 38 μB on 38 of 38 sites
SCF iter   1: F=-50381.190708 eV  dr2=2.10e1  M=0.000 μB ∫|m|=4.747 μB
SCF iter   2: F=-50385.981401 eV  dr2=9.35e0  M=0.000 μB ∫|m|=3.505 μB
SCF iter  10: F=-50388.979264 eV  dr2=1.82e-5  M=0.000 μB ∫|m|=0.040 μB
SCF iter  18: F=-50388.979339 eV  dr2=1.54e-11  M=0.000 μB ∫|m|=0.000 μB
SCF converged after 18 iterations
Magnetization: 0.0000 μB (146.0000 up, 146.0000 down)
Absolute magnetization: 0.0000 μB (∫|ρ↑−ρ↓|, with the PAW one-centre terms)
E sigma→0 (E₀):  -50388.979339 eV

Our DFT code, spin-polarised r²SCAN, polymorph S1063, seeded moments: opposed 1 (some lines and columns)
Crystal: 38 atoms, lattice volume = 563.287 Å³
Starting moments: Σ|m| = 38 μB on 38 of 38 sites
SCF iter   1: F=-50380.005301 eV  dr2=2.10e1  M=0.000 μB ∫|m|=6.485 μB
SCF iter   2: F=-50385.342598 eV  dr2=9.34e0  M=0.000 μB ∫|m|=5.086 μB
SCF iter  10: F=-50388.979216 eV  dr2=3.17e-5  M=0.000 μB ∫|m|=0.046 μB
SCF iter  18: F=-50388.979339 eV  dr2=1.36e-11  M=0.000 μB ∫|m|=0.000 μB
SCF converged after 18 iterations
Magnetization: 0.0000 μB (146.0000 up, 146.0000 down)
Absolute magnetization: 0.0000 μB (∫|ρ↑−ρ↓|, with the PAW one-centre terms)
E sigma→0 (E₀):  -50388.979339 eV

Our DFT code, spin-polarised r²SCAN, polymorph S1063, seeded moments: opposed 2 (some lines and columns)
Crystal: 38 atoms, lattice volume = 563.287 Å³
Starting moments: Σ|m| = 38 μB on 38 of 38 sites
SCF iter   1: F=-50380.212090 eV  dr2=2.11e1  M=0.000 μB ∫|m|=5.744 μB
SCF iter   2: F=-50385.498401 eV  dr2=9.33e0  M=0.000 μB ∫|m|=4.479 μB
SCF iter  10: F=-50388.979222 eV  dr2=2.95e-5  M=0.000 μB ∫|m|=0.043 μB
SCF iter  18: F=-50388.979339 eV  dr2=1.70e-11  M=0.000 μB ∫|m|=0.000 μB
SCF converged after 18 iterations
Magnetization: 0.0000 μB (146.0000 up, 146.0000 down)
Absolute magnetization: 0.0000 μB (∫|ρ↑−ρ↓|, with the PAW one-centre terms)
E sigma→0 (E₀):  -50388.979339 eV

Our DFT code, spin-polarised r²SCAN, polymorph S110, seeded moments: parallel (some lines and columns)
Crystal: 38 atoms, lattice volume = 586.508 Å³
Starting moments: Σ|m| = 38 μB on 38 of 38 sites
SCF iter   1: F=-50374.389747 eV  dr2=3.31e1  M=0.000 μB ∫|m|=4.754 μB
SCF iter   2: F=-50384.492656 eV  dr2=1.33e1  M=0.000 μB ∫|m|=3.459 μB
SCF iter  10: F=-50389.897260 eV  dr2=2.98e-5  M=0.000 μB ∫|m|=0.059 μB
SCF iter  18: F=-50389.897413 eV  dr2=1.60e-10  M=0.000 μB ∫|m|=0.000 μB
SCF converged after 18 iterations
Magnetization: 0.0000 μB (146.0000 up, 146.0000 down)
Absolute magnetization: 0.0000 μB (∫|ρ↑−ρ↓|, with the PAW one-centre terms)
E sigma→0 (E₀):  -50389.897413 eV

Our DFT code, spin-polarised r²SCAN, polymorph S110, seeded moments: opposed 1 (some lines and columns)
Crystal: 38 atoms, lattice volume = 586.508 Å³
Starting moments: Σ|m| = 38 μB on 38 of 38 sites
SCF iter   1: F=-50372.811976 eV  dr2=3.36e1  M=0.000 μB ∫|m|=6.106 μB
SCF iter   2: F=-50383.975523 eV  dr2=1.32e1  M=0.000 μB ∫|m|=4.668 μB
SCF iter  10: F=-50389.897227 eV  dr2=6.00e-5  M=0.000 μB ∫|m|=0.056 μB
SCF iter  18: F=-50389.897413 eV  dr2=1.35e-10  M=0.000 μB ∫|m|=0.000 μB
SCF converged after 18 iterations
Magnetization: 0.0000 μB (146.0000 up, 146.0000 down)
Absolute magnetization: 0.0000 μB (∫|ρ↑−ρ↓|, with the PAW one-centre terms)
E sigma→0 (E₀):  -50389.897413 eV

Our DFT code, spin-polarised r²SCAN, polymorph S110, seeded moments: opposed 2 (some lines and columns)
Crystal: 38 atoms, lattice volume = 586.508 Å³
Starting moments: Σ|m| = 38 μB on 38 of 38 sites
SCF iter   1: F=-50373.028153 eV  dr2=3.35e1  M=0.000 μB ∫|m|=5.915 μB
SCF iter   2: F=-50384.002868 eV  dr2=1.33e1  M=0.000 μB ∫|m|=4.534 μB
SCF iter  10: F=-50389.897201 eV  dr2=5.48e-5  M=0.000 μB ∫|m|=0.060 μB
SCF iter  19: F=-50389.897413 eV  dr2=2.72e-11  M=0.000 μB ∫|m|=0.000 μB
SCF converged after 19 iterations
Magnetization: 0.0000 μB (146.0000 up, 146.0000 down)
Absolute magnetization: 0.0000 μB (∫|ρ↑−ρ↓|, with the PAW one-centre terms)
E sigma→0 (E₀):  -50389.897413 eV

Our DFT code, spin-polarised r²SCAN, polymorph S73, seeded moments: parallel (some lines and columns)
Crystal: 38 atoms, lattice volume = 530.238 Å³
Starting moments: Σ|m| = 38 μB on 38 of 38 sites
SCF iter   1: F=-50375.735636 eV  dr2=3.08e1  M=0.000 μB ∫|m|=4.709 μB
SCF iter   2: F=-50384.571434 eV  dr2=1.31e1  M=0.000 μB ∫|m|=3.408 μB
SCF iter  10: F=-50389.838640 eV  dr2=2.42e-5  M=0.000 μB ∫|m|=0.062 μB
SCF iter  18: F=-50389.838805 eV  dr2=9.45e-11  M=0.000 μB ∫|m|=0.000 μB
SCF converged after 18 iterations
Magnetization: 0.0000 μB (146.0000 up, 146.0000 down)
Absolute magnetization: 0.0000 μB (∫|ρ↑−ρ↓|, with the PAW one-centre terms)
E sigma→0 (E₀):  -50389.838805 eV

Our DFT code, spin-polarised r²SCAN, polymorph S73, seeded moments: opposed 1 (some lines and columns)
Crystal: 38 atoms, lattice volume = 530.238 Å³
Starting moments: Σ|m| = 38 μB on 38 of 38 sites
SCF iter   1: F=-50374.064970 eV  dr2=3.14e1  M=0.000 μB ∫|m|=6.345 μB
SCF iter   2: F=-50384.007045 eV  dr2=1.30e1  M=0.000 μB ∫|m|=4.863 μB
SCF iter  10: F=-50389.838579 eV  dr2=5.30e-5  M=0.000 μB ∫|m|=0.063 μB
SCF iter  19: F=-50389.838805 eV  dr2=2.69e-11  M=0.000 μB ∫|m|=0.000 μB
SCF converged after 19 iterations
Magnetization: 0.0000 μB (146.0000 up, 146.0000 down)
Absolute magnetization: 0.0000 μB (∫|ρ↑−ρ↓|, with the PAW one-centre terms)
E sigma→0 (E₀):  -50389.838805 eV

Our DFT code, spin-polarised r²SCAN, polymorph S73, seeded moments: opposed 2 (some lines and columns)
Crystal: 38 atoms, lattice volume = 530.238 Å³
Starting moments: Σ|m| = 38 μB on 38 of 38 sites
SCF iter   1: F=-50374.223915 eV  dr2=3.14e1  M=0.000 μB ∫|m|=5.688 μB
SCF iter   2: F=-50384.134297 eV  dr2=1.30e1  M=0.000 μB ∫|m|=4.355 μB
SCF iter  10: F=-50389.838564 eV  dr2=5.97e-5  M=0.000 μB ∫|m|=0.065 μB
SCF iter  19: F=-50389.838805 eV  dr2=2.85e-11  M=0.000 μB ∫|m|=0.000 μB
SCF converged after 19 iterations
Magnetization: 0.0000 μB (146.0000 up, 146.0000 down)
Absolute magnetization: 0.0000 μB (∫|ρ↑−ρ↓|, with the PAW one-centre terms)
E sigma→0 (E₀):  -50389.838805 eV

Our DFT code, spin-polarised r²SCAN, polymorph S827, seeded moments: parallel (some lines and columns)
Crystal: 38 atoms, lattice volume = 561.601 Å³
Starting moments: Σ|m| = 38 μB on 38 of 38 sites
SCF iter   1: F=-50381.095276 eV  dr2=2.15e1  M=0.000 μB ∫|m|=4.739 μB
SCF iter   2: F=-50386.061073 eV  dr2=9.53e0  M=0.000 μB ∫|m|=3.496 μB
SCF iter  10: F=-50389.154007 eV  dr2=1.84e-5  M=0.000 μB ∫|m|=0.034 μB
SCF iter  18: F=-50389.154067 eV  dr2=1.02e-11  M=0.000 μB ∫|m|=0.000 μB
SCF converged after 18 iterations
Magnetization: 0.0000 μB (146.0000 up, 146.0000 down)
Absolute magnetization: 0.0000 μB (∫|ρ↑−ρ↓|, with the PAW one-centre terms)
E sigma→0 (E₀):  -50389.154067 eV

Our DFT code, spin-polarised r²SCAN, polymorph S827, seeded moments: opposed 1 (some lines and columns)
Crystal: 38 atoms, lattice volume = 561.601 Å³
Starting moments: Σ|m| = 38 μB on 38 of 38 sites
SCF iter   1: F=-50379.874544 eV  dr2=2.16e1  M=0.000 μB ∫|m|=6.532 μB
SCF iter   2: F=-50385.439432 eV  dr2=9.50e0  M=0.000 μB ∫|m|=5.103 μB
SCF iter  10: F=-50389.153962 eV  dr2=3.43e-5  M=0.000 μB ∫|m|=0.040 μB
SCF iter  18: F=-50389.154067 eV  dr2=1.67e-11  M=0.000 μB ∫|m|=0.000 μB
SCF converged after 18 iterations
Magnetization: 0.0000 μB (146.0000 up, 146.0000 down)
Absolute magnetization: 0.0000 μB (∫|ρ↑−ρ↓|, with the PAW one-centre terms)
E sigma→0 (E₀):  -50389.154067 eV

Our DFT code, spin-polarised r²SCAN, polymorph S827, seeded moments: opposed 2 (some lines and columns)
Crystal: 38 atoms, lattice volume = 561.601 Å³
Starting moments: Σ|m| = 38 μB on 38 of 38 sites
SCF iter   1: F=-50380.063976 eV  dr2=2.15e1  M=0.000 μB ∫|m|=6.198 μB
SCF iter   2: F=-50385.526144 eV  dr2=9.49e0  M=0.000 μB ∫|m|=4.858 μB
SCF iter  10: F=-50389.153960 eV  dr2=3.77e-5  M=0.000 μB ∫|m|=0.039 μB
SCF iter  18: F=-50389.154067 eV  dr2=2.21e-11  M=0.000 μB ∫|m|=0.000 μB
SCF converged after 18 iterations
Magnetization: 0.0000 μB (146.0000 up, 146.0000 down)
Absolute magnetization: 0.0000 μB (∫|ρ↑−ρ↓|, with the PAW one-centre terms)
E sigma→0 (E₀):  -50389.154067 eV

Our DFT code, spin-polarised r²SCAN, polymorph S95, seeded moments: parallel (some lines and columns)
Crystal: 38 atoms, lattice volume = 583.603 Å³
Starting moments: Σ|m| = 38 μB on 38 of 38 sites
SCF iter   1: F=-50374.130760 eV  dr2=3.35e1  M=0.000 μB ∫|m|=4.762 μB
SCF iter   2: F=-50384.419183 eV  dr2=1.35e1  M=0.000 μB ∫|m|=3.463 μB
SCF iter  10: F=-50389.897075 eV  dr2=3.48e-5  M=0.000 μB ∫|m|=0.062 μB
SCF iter  18: F=-50389.897243 eV  dr2=1.53e-10  M=0.000 μB ∫|m|=0.000 μB
SCF converged after 18 iterations
Magnetization: 0.0000 μB (146.0000 up, 146.0000 down)
Absolute magnetization: 0.0000 μB (∫|ρ↑−ρ↓|, with the PAW one-centre terms)
E sigma→0 (E₀):  -50389.897243 eV

Our DFT code, spin-polarised r²SCAN, polymorph S95, seeded moments: opposed 1 (some lines and columns)
Crystal: 38 atoms, lattice volume = 583.603 Å³
Starting moments: Σ|m| = 38 μB on 38 of 38 sites
SCF iter   1: F=-50372.604761 eV  dr2=3.40e1  M=0.000 μB ∫|m|=6.299 μB
SCF iter   2: F=-50383.865169 eV  dr2=1.35e1  M=0.000 μB ∫|m|=4.812 μB
SCF iter  10: F=-50389.897051 eV  dr2=5.92e-5  M=0.000 μB ∫|m|=0.057 μB
SCF iter  18: F=-50389.897243 eV  dr2=1.14e-10  M=0.000 μB ∫|m|=0.000 μB
SCF converged after 18 iterations
Magnetization: 0.0000 μB (146.0000 up, 146.0000 down)
Absolute magnetization: 0.0000 μB (∫|ρ↑−ρ↓|, with the PAW one-centre terms)
E sigma→0 (E₀):  -50389.897243 eV

Our DFT code, spin-polarised r²SCAN, polymorph S95, seeded moments: opposed 2 (some lines and columns)
Crystal: 38 atoms, lattice volume = 583.603 Å³
Starting moments: Σ|m| = 38 μB on 38 of 38 sites
SCF iter   1: F=-50372.513111 eV  dr2=3.41e1  M=0.000 μB ∫|m|=6.148 μB
SCF iter   2: F=-50383.881542 eV  dr2=1.35e1  M=0.000 μB ∫|m|=4.669 μB
SCF iter  10: F=-50389.896934 eV  dr2=7.36e-5  M=0.000 μB ∫|m|=0.074 μB
SCF iter  19: F=-50389.897243 eV  dr2=2.21e-11  M=0.000 μB ∫|m|=0.000 μB
SCF converged after 19 iterations
Magnetization: 0.0000 μB (146.0000 up, 146.0000 down)
Absolute magnetization: 0.0000 μB (∫|ρ↑−ρ↓|, with the PAW one-centre terms)
E sigma→0 (E₀):  -50389.897243 eV

Our DFT code, spin-polarised r²SCAN, polymorph S99, seeded moments: parallel (some lines and columns)
Crystal: 38 atoms, lattice volume = 580.602 Å³
Starting moments: Σ|m| = 38 μB on 38 of 38 sites
SCF iter   1: F=-50374.065407 eV  dr2=3.36e1  M=0.000 μB ∫|m|=4.760 μB
SCF iter   2: F=-50384.364085 eV  dr2=1.36e1  M=0.000 μB ∫|m|=3.462 μB
SCF iter  10: F=-50389.884520 eV  dr2=3.70e-5  M=0.000 μB ∫|m|=0.065 μB
SCF iter  18: F=-50389.884705 eV  dr2=1.63e-10  M=0.000 μB ∫|m|=0.000 μB
SCF converged after 18 iterations
Magnetization: 0.0000 μB (146.0000 up, 146.0000 down)
Absolute magnetization: 0.0000 μB (∫|ρ↑−ρ↓|, with the PAW one-centre terms)
E sigma→0 (E₀):  -50389.884705 eV

Our DFT code, spin-polarised r²SCAN, polymorph S99, seeded moments: opposed 1 (some lines and columns)
Crystal: 38 atoms, lattice volume = 580.602 Å³
Starting moments: Σ|m| = 38 μB on 38 of 38 sites
SCF iter   1: F=-50372.440255 eV  dr2=3.42e1  M=0.000 μB ∫|m|=6.206 μB
SCF iter   2: F=-50383.823248 eV  dr2=1.35e1  M=0.000 μB ∫|m|=4.745 μB
SCF iter  10: F=-50389.884478 eV  dr2=6.47e-5  M=0.000 μB ∫|m|=0.064 μB
SCF iter  18: F=-50389.884705 eV  dr2=1.43e-10  M=0.000 μB ∫|m|=0.000 μB
SCF converged after 18 iterations
Magnetization: 0.0000 μB (146.0000 up, 146.0000 down)
Absolute magnetization: 0.0000 μB (∫|ρ↑−ρ↓|, with the PAW one-centre terms)
E sigma→0 (E₀):  -50389.884705 eV

Our DFT code, spin-polarised r²SCAN, polymorph S99, seeded moments: opposed 2 (some lines and columns)
Crystal: 38 atoms, lattice volume = 580.602 Å³
Starting moments: Σ|m| = 38 μB on 38 of 38 sites
SCF iter   1: F=-50372.538768 eV  dr2=3.42e1  M=0.000 μB ∫|m|=6.069 μB
SCF iter   2: F=-50383.843179 eV  dr2=1.36e1  M=0.000 μB ∫|m|=4.622 μB
SCF iter  10: F=-50389.884487 eV  dr2=5.92e-5  M=0.000 μB ∫|m|=0.061 μB
SCF iter  18: F=-50389.884705 eV  dr2=1.16e-10  M=0.000 μB ∫|m|=0.000 μB
SCF converged after 18 iterations
Magnetization: 0.0000 μB (146.0000 up, 146.0000 down)
Absolute magnetization: 0.0000 μB (∫|ρ↑−ρ↓|, with the PAW one-centre terms)
E sigma→0 (E₀):  -50389.884705 eV

Our DFT code, spin-polarised r²SCAN, polymorph S995, seeded moments: parallel (some lines and columns)
Crystal: 38 atoms, lattice volume = 547.904 Å³
Starting moments: Σ|m| = 38 μB on 38 of 38 sites
SCF iter   1: F=-50381.121806 eV  dr2=2.12e1  M=0.000 μB ∫|m|=4.745 μB
SCF iter   2: F=-50385.975021 eV  dr2=9.45e0  M=0.000 μB ∫|m|=3.500 μB
SCF iter  10: F=-50389.025467 eV  dr2=1.06e-5  M=0.000 μB ∫|m|=0.028 μB
SCF iter  18: F=-50389.025509 eV  dr2=1.34e-11  M=0.000 μB ∫|m|=0.000 μB
SCF converged after 18 iterations
Magnetization: 0.0000 μB (146.0000 up, 146.0000 down)
Absolute magnetization: 0.0000 μB (∫|ρ↑−ρ↓|, with the PAW one-centre terms)
E sigma→0 (E₀):  -50389.025509 eV

Our DFT code, spin-polarised r²SCAN, polymorph S995, seeded moments: opposed 1 (some lines and columns)
Crystal: 38 atoms, lattice volume = 547.904 Å³
Starting moments: Σ|m| = 38 μB on 38 of 38 sites
SCF iter   1: F=-50379.941379 eV  dr2=2.12e1  M=0.000 μB ∫|m|=6.474 μB
SCF iter   2: F=-50385.335006 eV  dr2=9.44e0  M=0.000 μB ∫|m|=5.075 μB
SCF iter  10: F=-50389.025434 eV  dr2=3.84e-5  M=0.000 μB ∫|m|=0.029 μB
SCF iter  18: F=-50389.025509 eV  dr2=1.66e-11  M=0.000 μB ∫|m|=0.000 μB
SCF converged after 18 iterations
Magnetization: 0.0000 μB (146.0000 up, 146.0000 down)
Absolute magnetization: 0.0000 μB (∫|ρ↑−ρ↓|, with the PAW one-centre terms)
E sigma→0 (E₀):  -50389.025509 eV

Our DFT code, spin-polarised r²SCAN, polymorph S995, seeded moments: opposed 2 (some lines and columns)
Crystal: 38 atoms, lattice volume = 547.904 Å³
Starting moments: Σ|m| = 38 μB on 38 of 38 sites
SCF iter   1: F=-50380.278244 eV  dr2=2.11e1  M=0.000 μB ∫|m|=5.661 μB
SCF iter   2: F=-50385.525415 eV  dr2=9.41e0  M=0.000 μB ∫|m|=4.431 μB
SCF iter  10: F=-50389.025410 eV  dr2=4.36e-5  M=0.000 μB ∫|m|=0.036 μB
SCF iter  18: F=-50389.025509 eV  dr2=2.39e-11  M=0.000 μB ∫|m|=0.000 μB
SCF converged after 18 iterations
Magnetization: 0.0000 μB (146.0000 up, 146.0000 down)
Absolute magnetization: 0.0000 μB (∫|ρ↑−ρ↓|, with the PAW one-centre terms)
E sigma→0 (E₀):  -50389.025509 eV
